# Ideal strength: CoSn4S2N2O12, polymorph S6

The nominal charges in CoSn4S2N2O12 are Co +2, Sn +4, S +6, N -3 and O -2.

## Ideal strength of CoSn4S2N2O12, polymorph S6

The ideal strength is the highest stress that a perfect crystal bears before it gives way. A real one fails at its flaws far sooner, but the ideal strength sets the limit, and shows which bonds go first and whether shear or tension is the easier way to fail.

The settings and the unstrained structure are those of the elastic constants: VASP with plane waves up to 600 eV and r²SCAN+rVV10 with a Hubbard U of 2.4 eV on Co's d shell (fitted to HSE06's moment), in a cell of 42 atoms with a 4×3×1 k-mesh. There is no spin–orbit coupling. The spins are in the lowest collinear order that fits this cell. A larger cell may hold a lower one. A load is applied in steps, each to the last one's relaxed cell. One strain is imposed, and the other five and the atoms relax until those stresses match the unstrained cell's, to forces under 10 meV/Å, or 20 after eight points. A relaxation starts from a guess in the open learned potential PET-OMat, where that stays near the start. That guess could break a bond too soon, so where the stress falls by over 3% straight after its highest, the step is done again without it. A load ends once its stress has fallen by about 2% from its highest, or after twelve steps, or at a step that doesn't settle. So only the first peak is found, which may be a slip or a change of structure rather than a fracture. The first pull is across the most widely spaced planes. The shear slides the most widely spaced planes along their shortest repeat, in one sense only. The cell keeps whatever symmetry the load leaves it, so a weaker way of failing that breaks that symmetry, or needs a larger cell, would be missed. The numbers of k-points and of points in the Fourier grids stay as they were, so along a stretch the k-mesh gets finer and the grids coarser.

For each point the listings have VASP's last cycle, its energy in eV and its stress, and then the largest force. The stress is in kbar, in the order xx, yy, zz, xy, yz, zx, and is positive in compression. In the tables it is multiplied by −0.1 and resolved on the load. It is the true stress, and the strain is the engineering one. Normal stresses first have the finite basis's offset taken off, which is 0.405 GPa, with tension positive, times the unstrained volume over the cell's own. The unstrained cell keeps a stress of 0.027 0.028 0.023 -0.001 0.002 0.002 GPa, with tension positive and in the order xx, yy, zz, yz, xz, xy. Indices are the conventional cell's, and Cartesian directions refer to the frame that has x along a and y along b. The unstrained cell's last point was:

```
DAV:  14    -0.485036803433E+03   -0.21340E-07   -0.16404E-07  3272   0.498E-03
   1 F= -.48503680E+03 E0= -.48503680E+03  d E =-.409613E-25  mag=     0.0000
  in kB      -4.32054    -4.32502    -4.27761    -0.01568     0.01377    -0.01902
```

Gaps are followed on the k-mesh alone, whose points are in the calculated cell's reciprocal vectors, so the true one may be smaller.

The levels, in eV, are:

```
on the mesh  k = 0.5000 0.3333 0.0000  spin 2  highest filled 3.0344  lowest empty 5.9385
on the mesh  k = 0.0000 0.0000 0.0000  spin 1  highest filled 2.6571  lowest empty 4.2200
```

The gap is 4.2200 − 3.0344 = 1.1856 eV.

### The pull across (0 0 1)

In Cartesian axes the pull is along (0.00, 0.00, 1.00). Each step adds a strain of 4% to the last cell.

Step 1:

```
point 1
DAV:  44    -0.484544366004E+03   -0.24884E-08   -0.87858E-06  4744   0.465E-02
   1 F= -.48454437E+03 E0= -.48454437E+03  d E =-.134703E-25  mag=     0.0000
  in kB     -45.29996   -34.27534   -68.54513    -0.06587     0.00883    -1.70511
  largest force 1965.5 meV/Å
point 2
DAV:  29    -0.484944430894E+03   -0.12325E-05   -0.14531E-05  5472   0.368E-02
   1 F= -.48494443E+03 E0= -.48494443E+03  d E =-.712263E-28  mag=     0.0000
  in kB      -5.62568    -2.40109   -16.02327    -0.00227     0.00408    -2.79208
  largest force 1716.2 meV/Å
point 3
DAV:  11    -0.484948132942E+03   -0.62677E-06   -0.39721E-06  5256   0.504E-02
   1 F= -.48494813E+03 E0= -.48494813E+03  d E =-.526542E-27  mag=     0.0000
  in kB       2.13709     0.29043   -11.16294     0.00973     0.04994     1.68895
  largest force 1103.8 meV/Å
point 4
DAV:  16    -0.484942889054E+03   -0.16041E-05   -0.51233E-06  4744   0.738E-02
   1 F= -.48494289E+03 E0= -.48494289E+03  d E =-.744011E-25  mag=    -0.0000
  in kB      -8.95048    -3.72922   -12.89134    -0.84151    -0.38480    -2.01275
  largest force 2232.5 meV/Å
point 5
DAV:  15    -0.484957746387E+03   -0.13171E-05   -0.44024E-06  4728   0.359E-02
   1 F= -.48495775E+03 E0= -.48495775E+03  d E =-.842577E-24  mag=     0.0000
  in kB      -3.19066    -4.39836   -15.06181     0.00632     0.03448     1.08108
  largest force 457.9 meV/Å
point 6
DAV:  12    -0.484965563834E+03    0.83974E-06   -0.55409E-06  5112   0.360E-02
   1 F= -.48496556E+03 E0= -.48496556E+03  d E =-.822845E-22  mag=     0.0000
  in kB      -4.93015    -5.42158   -14.88956    -0.02612     0.02635     0.17156
  largest force 85.1 meV/Å
point 7
DAV:  11    -0.484969548251E+03    0.12485E-05   -0.21559E-06  4808   0.260E-02
   1 F= -.48496955E+03 E0= -.48496955E+03  d E =-.160854E-20  mag=     0.0000
  in kB      -6.41830    -5.26702   -13.93578    -0.14236    -0.06294    -1.38941
  largest force 900.3 meV/Å
point 8
DAV:  13    -0.484974593526E+03   -0.17060E-05   -0.11712E-05  5256   0.982E-02
   1 F= -.48497459E+03 E0= -.48497459E+03  d E =-.499703E-25  mag=    -0.0000
  in kB      -5.30438    -5.21237   -11.14280     0.03805     0.05286     0.70953
  largest force 247.3 meV/Å
point 9
DAV:  19    -0.484978272677E+03   -0.20902E-05   -0.96502E-06  4488   0.473E-02
   1 F= -.48497827E+03 E0= -.48497827E+03  d E =-.211106E-22  mag=    -0.0000
  in kB      -5.15340    -4.52371   -10.26334    -0.02579     0.05731    -0.23576
  largest force 236.4 meV/Å
point 10
DAV:  11    -0.484977200539E+03   -0.14183E-05   -0.35832E-06  5024   0.320E-02
   1 F= -.48497720E+03 E0= -.48497720E+03  d E =-.289093E-24  mag=     0.0000
  in kB      -6.60709    -4.94885   -12.50905    -0.24163    -0.11322    -1.79731
  largest force 1068.5 meV/Å
point 11
DAV:  10    -0.484979759412E+03    0.51768E-07   -0.99643E-06  6768   0.395E-02
   1 F= -.48497976E+03 E0= -.48497976E+03  d E =-.411069E-23  mag=     0.0000
  in kB      -4.54458    -4.11460   -10.48487    -0.02907     0.00905    -0.23955
  largest force 143.7 meV/Å
point 12
DAV:  10    -0.484980970095E+03    0.34086E-06   -0.26649E-06  4560   0.284E-02
   1 F= -.48498097E+03 E0= -.48498097E+03  d E =-.797538E-24  mag=     0.0000
  in kB      -4.99997    -4.39524   -11.24436    -0.08774    -0.01713    -0.48463
  largest force 304.8 meV/Å
point 13
DAV:   9    -0.484981447475E+03   -0.23610E-07   -0.15174E-05  8352   0.522E-02
   1 F= -.48498145E+03 E0= -.48498145E+03  d E =-.853062E-23  mag=     0.0000
  in kB      -5.20593    -4.22207   -11.32155    -0.06441    -0.06290    -0.79784
  largest force 548.6 meV/Å
point 14
DAV:  10    -0.484982369711E+03   -0.77906E-06   -0.10432E-05  6280   0.473E-02
   1 F= -.48498237E+03 E0= -.48498237E+03  d E =-.591092E-23  mag=     0.0000
  in kB      -4.51561    -4.07498   -10.30809    -0.05630     0.00493    -0.49572
  largest force 267.5 meV/Å
point 15
DAV:   9    -0.484982923715E+03    0.42512E-06   -0.13953E-05  8152   0.371E-02
   1 F= -.48498292E+03 E0= -.48498292E+03  d E =-.949702E-22  mag=     0.0000
  in kB      -4.47882    -4.53607   -10.46901    -0.04162     0.00006    -0.04471
  largest force 28.3 meV/Å
point 16
DAV:  10    -0.484983465009E+03    0.64399E-06   -0.20989E-06  4736   0.399E-02
   1 F= -.48498347E+03 E0= -.48498347E+03  d E =-.575661E-22  mag=     0.0000
  in kB      -4.77707    -4.41998   -10.44193    -0.08371    -0.01462    -0.39302
  largest force 279.0 meV/Å
point 17
DAV:  10    -0.484984026688E+03    0.35622E-06   -0.32478E-06  5088   0.318E-02
   1 F= -.48498403E+03 E0= -.48498403E+03  d E =-.174947E-22  mag=     0.0000
  in kB      -4.19514    -4.10474   -10.02741    -0.05405     0.03810    -0.06667
  largest force 82.6 meV/Å
point 18
DAV:  10    -0.484984270029E+03    0.11816E-05   -0.20249E-05  7984   0.592E-02
   1 F= -.48498427E+03 E0= -.48498427E+03  d E =-.569455E-22  mag=     0.0000
  in kB      -4.10862    -3.87191   -10.40748    -0.01070     0.05350    -0.11180
  largest force 87.0 meV/Å
```

The last point's cell, positions and forces are:

```
  volume of cell :      610.05
      direct lattice vectors                 reciprocal lattice vectors
     4.657670043 -0.000274445  0.013413312     0.214721631  0.000008835 -0.007641947
     0.000041751  6.410398349  0.008583944     0.000079899  0.156029422 -0.024551963
     0.727266579  3.215687356 20.438281898    -0.000140952 -0.000065537  0.048943119

 POSITION                                       TOTAL-FORCE (eV/Angst)
 -----------------------------------------------------------------------------------
      0.87942      2.34837      9.59136        -0.063322     -0.004066     -0.055275
      4.78566      2.32398      8.80496         0.061134      0.002848      0.061885
      2.43251      4.97120      7.83573         0.000669      0.001306     -0.000265
      2.42341      6.06857      7.84037         0.001837     -0.000279      0.000588
      1.61916      2.32273      1.02034         0.001505      0.000164     -0.002380
      3.88703      0.71753      0.42402        -0.001376      0.000192     -0.000456
      2.72070      3.92545     19.07706        -0.000852     -0.000763     -0.002838
      2.36754      5.54472     16.77919        -0.002545      0.000044     -0.000665
      2.65462      4.02818     14.36441         0.000437      0.000461      0.002636
      4.72672      3.95873     15.93971        -0.001371      0.001757     -0.000333
      3.05561      6.74826     11.48598         0.002718     -0.001099     -0.000851
      2.65483      7.06802     14.36879        -0.000864      0.000219      0.002011
      4.66305      1.08178      5.63356         0.024588     -0.027284     -0.000550
      2.10007      6.76665      3.42694         0.000512     -0.000858     -0.001850
      3.88691      3.92922      0.42847        -0.000581     -0.000425     -0.000254
      4.49029      2.31939      2.91000        -0.005951     -0.000229      0.003254
      2.72071      7.15764     19.08144        -0.000719      0.000864     -0.003510
      5.04555      5.54231     18.41746        -0.000105      0.000094     -0.002060
      5.04013      8.74748     18.42522        -0.000105      0.000133     -0.002957
      2.36571      8.75009     16.65934        -0.000316      0.000591     -0.002294
      4.90235      5.55360     10.43548         0.000596     -0.000187     -0.008999
      4.72687      7.13265     15.94384        -0.001375     -0.000623     -0.000480
      3.05590      4.35605     11.48297         0.000948      0.000650      0.000147
      4.76564      5.55079     12.84551         0.018457     -0.000066      0.026646
      4.65945      3.54481      5.63108         0.007593      0.005144      0.000843
      2.10012      4.28183      3.42302         0.000115     -0.003026     -0.000222
      1.47178      5.52780      1.03429        -0.000961     -0.000826     -0.004944
      4.15529      5.52529      2.83293        -0.002678     -0.002590     -0.001408
      4.83140      2.34542     12.83777         0.006967     -0.000230     -0.000346
      3.94030      2.31178      5.43926        -0.031840      0.029998      0.006393
      3.91074      5.55226     11.45766        -0.013119      0.001745     -0.024727
      2.83823      5.52345      3.87391         0.005278      0.003421      0.007751
      1.58480      7.02804     12.77914        -0.007444      0.003044     -0.005755
      1.58411      4.07476     12.77480        -0.009254     -0.007359     -0.005742
      3.68672      5.54034     19.93937         0.001246      0.000010      0.002262
      1.36596      3.92619     17.53844        -0.000585      0.000885      0.001861
      3.64432      5.54675     15.22725         0.007990      0.000070      0.002878
      0.61593      0.76356      1.93409         0.002393     -0.002620      0.000951
      3.66350      8.74552     19.98515        -0.000119     -0.000781      0.002140
      1.36598      7.16127     17.54281        -0.000366     -0.001775      0.000952
      3.68346      8.75230     15.04682        -0.000874      0.000535      0.003359
      0.61549      3.87917      1.93852         0.001737      0.000911      0.002606
 -----------------------------------------------------------------------------------
    total drift:                                0.004183      0.002136      0.001218
```

The levels, in eV, are:

```
on the mesh  k = 0.5000 0.3333 0.0000  spin 1  highest filled 2.7274  lowest empty 5.6190
on the mesh  k = 0.0000 0.0000 0.0000  spin 1  highest filled 2.3610  lowest empty 3.8499
```

The gap is 3.8499 − 2.7274 = 1.1225 eV.

The table follows the longest of each kind of bond that the unstrained crystal has, which are the contacts within 1.2 times an atom's nearest distance and under 1 Å longer than the sum of the covalent radii, or else under 1.1 times that sum, counting only a cation's distances to anions. Together, the steps are:

| strain (%) | stress (GPa) | energy (meV/atom) | volume (Å³/atom) | space group | gap on the mesh (eV) | cell's moment (μB) | largest atom's moment (μB) | longest Co–O (Å) | longest S–O (Å) | longest Sn–O (Å) |
| --- | --- | --- | --- | --- | --- | --- | --- | --- | --- | --- |
| 0.00 | 0.023 | 0.00 | 14.050 | P1 | 1.186 | 0.00 | 2.45 | 2.100 | 1.680 | 2.177 |
| 4.00 | 0.649 | 1.25 | 14.525 | P1 | 1.123 | 0.00 | 2.46 | 2.089 | 1.679 | 2.176 |

At step 1 the atoms were still moving when the relaxation stopped, with a force of 87 meV/Å, so that row is no relaxed state. 

The crystal gave way or kept moving within the first step, so these steps don't measure its strength along this load.

### The shear on (0 0 1) along [1 0 0]

In Cartesian axes the plane's normal is (0.00, 0.00, -1.00), and the side that it faces slides along (1.00, 0.00, 0.00). Each step adds a strain of 5.3% to the last cell.

Step 1:

```
point 1
DAV:  35    -0.484307678759E+03   -0.13817E-05   -0.97124E-06  5008   0.695E-02
   1 F= -.48430768E+03 E0= -.48430768E+03  d E =-.500625E-87  mag=     0.0000
  in kB       4.34097     2.21238     6.61790     0.05190     0.09037    74.30250
  largest force 4621.7 meV/Å
point 2
DAV:  20    -0.484789783140E+03   -0.71910E-06   -0.49649E-06  4952   0.248E-02
   1 F= -.48478978E+03 E0= -.48478978E+03  d E =-.983601E-22  mag=    -0.0000
  in kB      -2.87673    -3.55090     0.00135    -0.03357     0.04175    33.86468
  largest force 688.5 meV/Å
point 3
DAV:  18    -0.484953080842E+03   -0.10853E-05   -0.10852E-05  6144   0.461E-02
   1 F= -.48495308E+03 E0= -.48495308E+03  d E =-.793619E-25  mag=    -0.0000
  in kB      -4.86254    -3.48318    -2.77510    -0.02725    -0.01129    15.21305
  largest force 127.1 meV/Å
point 4
DAV:  15    -0.484964024568E+03    0.34546E-06   -0.15275E-05  7504   0.623E-02
   1 F= -.48496402E+03 E0= -.48496402E+03  d E =-.162485E-23  mag=     0.0000
  in kB      -5.37620    -6.35257    -4.68271     0.00898    -0.03180     6.90025
  largest force 753.8 meV/Å
point 5
DAV:  15    -0.484977292797E+03   -0.14613E-05   -0.61768E-06  5280   0.551E-02
   1 F= -.48497729E+03 E0= -.48497729E+03  d E =-.926414E-30  mag=    -0.0000
  in kB      -4.32554    -5.01910    -4.26863    -0.02831    -0.01754     1.24698
  largest force 280.2 meV/Å
point 6
DAV:  16    -0.484990921891E+03   -0.34329E-06   -0.91051E-06  5824   0.407E-02
   1 F= -.48499092E+03 E0= -.48499092E+03  d E =-.293519E-22  mag=    -0.0000
  in kB      -4.20861    -3.80546    -4.05568    -0.05508     0.03291     5.81543
  largest force 230.4 meV/Å
point 7
DAV:  20    -0.484996079932E+03   -0.10978E-05   -0.10237E-05  4512   0.454E-02
   1 F= -.48499608E+03 E0= -.48499608E+03  d E =-.264383E-26  mag=     0.0000
  in kB      -4.12299    -3.81878    -3.65569    -0.00010     0.04244     2.03317
  largest force 122.0 meV/Å
point 8
DAV:  13    -0.484999118391E+03   -0.12400E-05   -0.11340E-05  5992   0.543E-02
   1 F= -.48499912E+03 E0= -.48499912E+03  d E =-.102199E-17  mag=     0.0000
  in kB      -4.55609    -4.26845    -4.08080    -0.00926     0.00319     3.67440
  largest force 42.6 meV/Å
point 9
DAV:  10    -0.484999507241E+03   -0.14094E-06   -0.74363E-06  5888   0.404E-02
   1 F= -.48499951E+03 E0= -.48499951E+03  d E =-.330481E-17  mag=     0.0000
  in kB      -4.30743    -4.39741    -4.02629    -0.04847    -0.00657     4.09653
  largest force 33.0 meV/Å
point 10
DAV:  10    -0.484999754770E+03   -0.45341E-06   -0.97883E-06  5848   0.321E-02
   1 F= -.48499975E+03 E0= -.48499975E+03  d E =-.490124E-16  mag=     0.0000
  in kB      -4.33937    -4.29224    -4.14584    -0.03597     0.02091     3.92481
  largest force 34.9 meV/Å
point 11
DAV:   8    -0.484999984360E+03    0.13802E-05   -0.31900E-06  4976   0.476E-02
   1 F= -.48499998E+03 E0= -.48499998E+03  d E =-.208581E-16  mag=     0.0000
  in kB      -4.11852    -4.06421    -4.00178    -0.00378     0.02851     3.98634
  largest force 43.8 meV/Å
point 12
DAV:  10    -0.484999796872E+03   -0.18408E-05   -0.20497E-05  7256   0.764E-02
   1 F= -.48499980E+03 E0= -.48499980E+03  d E =-.179299E-17  mag=     0.0000
  in kB      -5.34972    -4.97590    -5.23444     0.02069     0.04738     3.68420
  largest force 97.1 meV/Å
point 13
DAV:  10    -0.485000149236E+03    0.59425E-06   -0.89235E-06  6048   0.477E-02
   1 F= -.48500015E+03 E0= -.48500015E+03  d E =-.337124E-17  mag=     0.0000
  in kB      -4.83332    -4.68819    -4.58426    -0.01544     0.01547     3.97805
  largest force 37.7 meV/Å
point 14
DAV:   7    -0.485000475798E+03   -0.18917E-08   -0.72807E-06  5760   0.375E-02
   1 F= -.48500048E+03 E0= -.48500048E+03  d E =-.508743E-16  mag=     0.0000
  in kB      -4.67464    -4.40135    -4.40305    -0.03643     0.01843     3.86215
  largest force 50.4 meV/Å
point 15
DAV:   7    -0.485000875276E+03    0.19460E-05   -0.52949E-06  5784   0.427E-02
   1 F= -.48500088E+03 E0= -.48500088E+03  d E =-.222443E-15  mag=     0.0000
  in kB      -4.70870    -4.35151    -4.31813    -0.03232     0.01934     3.66852
  largest force 107.2 meV/Å
point 16
DAV:   9    -0.485001270669E+03    0.13932E-05   -0.11010E-05  6616   0.447E-02
   1 F= -.48500127E+03 E0= -.48500127E+03  d E =-.193978E-15  mag=     0.0000
  in kB      -4.47286    -4.07763    -4.34145    -0.01729     0.00014     3.55799
  largest force 229.6 meV/Å
point 17
DAV:  10    -0.485001464970E+03    0.49506E-07   -0.57660E-06  5192   0.408E-02
   1 F= -.48500146E+03 E0= -.48500146E+03  d E =-.253152E-15  mag=     0.0000
  in kB      -3.99107    -3.91524    -3.92589    -0.02775     0.03742     3.53742
  largest force 54.8 meV/Å
point 18
DAV:   8    -0.485001444812E+03   -0.53408E-06   -0.15370E-05  7320   0.529E-02
   1 F= -.48500144E+03 E0= -.48500144E+03  d E =-.190466E-14  mag=     0.0000
  in kB      -4.42367    -4.56288    -4.39106    -0.03639    -0.01914     4.05551
  largest force 116.2 meV/Å
```

The last point's cell, positions and forces are:

```
  volume of cell :      592.76
      direct lattice vectors                 reciprocal lattice vectors
     4.677114600 -0.000116768  0.003556347     0.213804070 -0.000010977  0.003898137
     0.000252552  6.422004930  0.004231591     0.000023137  0.155731291 -0.025315014
    -0.359676453  3.208331351 19.736479823    -0.000038531 -0.000033388  0.050672322

 POSITION                                       TOTAL-FORCE (eV/Angst)
 -----------------------------------------------------------------------------------
      0.28504      2.33131      9.20210         0.084168     -0.000186      0.080139
      4.12802      2.32174      8.49398        -0.082311     -0.004951     -0.079200
      2.01176      4.97834      7.48488        -0.002477      0.002067      0.001224
      1.99751      6.07593      7.49340        -0.003054     -0.002468      0.001852
      1.75950      2.33097      1.07447        -0.004582      0.000656      0.002952
      4.03421      0.72210      0.47749        -0.004638      0.001579      0.001031
      1.77913      3.92320     18.44125        -0.000051      0.001751      0.000710
      1.42052      5.54253     16.15479        -0.003202      0.001293      0.001834
      1.70243      4.01546     13.77234         0.001334      0.000420      0.001006
      3.78859      3.95344     15.31834        -0.001673      0.001284      0.000928
      2.12137      6.73953     10.92908         0.002889     -0.001175      0.000442
      1.70268      7.07268     13.77411         0.001473      0.001978      0.001562
     -0.01543      1.09297      5.55695         0.016516     -0.014974     -0.010476
      2.24173      6.78127      3.45874         0.000229     -0.000152      0.000673
      4.03427      3.94092      0.47928        -0.004655      0.001415      0.000500
     -0.03982      2.33061      2.92889        -0.002621      0.001755     -0.000110
      1.77906      7.15889     18.44357        -0.000065      0.001056      0.001154
      4.11452      5.54140     17.78291        -0.001121      0.001577      0.000650
      4.10839      8.75242     17.78515         0.001252      0.001455      0.002369
      1.41823      8.75359     16.04317        -0.003093      0.001446      0.001708
      4.00815      5.54493      9.94468        -0.001407     -0.000386      0.002807
      3.78849      7.13248     15.32064        -0.001298      0.001953      0.000903
      2.12088      4.35128     10.92866         0.002579      0.001133     -0.000470
      3.81080      5.54510     12.33703         0.000003      0.000633     -0.001930
     -0.02054      3.55317      5.57429        -0.001399     -0.019464      0.003014
      2.24148      4.29868      3.45696        -0.000228      0.000243      0.000055
      1.60666      5.54237      1.07474        -0.003219      0.002124      0.000871
      4.30341      5.54055      2.86679        -0.006238      0.001224      0.002444
      3.89006      2.33406     12.23643        -0.001814      0.000200     -0.001548
      3.94818      2.32303      5.32585        -0.000092      0.022965     -0.001766
      2.97455      5.54523     10.92769         0.005836     -0.000194      0.005066
      2.98581      5.53958      3.90713         0.001188      0.000209     -0.002742
      0.62309      7.02807     12.20098         0.000866     -0.003315      0.002041
      0.62192      4.06341     12.19964        -0.000524      0.003234      0.001394
      2.74678      5.54040     19.29602         0.001574     -0.000225     -0.002464
      0.41653      3.92342     16.91390         0.002216     -0.001374     -0.003527
      2.70876      5.54347     14.60477         0.003923     -0.001204     -0.003268
      0.75437      0.76717      1.98145         0.000257      0.001449     -0.003080
      2.72466      8.75149     19.33488         0.001084     -0.000957     -0.001797
      0.41675      7.16070     16.91596         0.001239     -0.000296     -0.001676
      2.73804      8.75459     14.43961         0.001419     -0.000325     -0.002950
      0.75486      3.89417      1.98258        -0.000284     -0.003453     -0.002329
 -----------------------------------------------------------------------------------
    total drift:                                0.015785      0.004482     -0.005717
```

The levels, in eV, are:

```
on the mesh  k = 0.5000 0.3333 0.0000  spin 2  highest filled 2.9976  lowest empty 5.8972
on the mesh  k = 0.0000 0.0000 0.0000  spin 1  highest filled 2.6287  lowest empty 4.1840
```

The gap is 4.1840 − 2.9976 = 1.1864 eV.

The table follows the longest of each kind of bond that the unstrained crystal has, which are the contacts within 1.2 times an atom's nearest distance and under 1 Å longer than the sum of the covalent radii, or else under 1.1 times that sum, counting only a cation's distances to anions. Together, the steps are:

| strain (%) | stress (GPa) | energy (meV/atom) | volume (Å³/atom) | space group | gap on the mesh (eV) | cell's moment (μB) | largest atom's moment (μB) | longest Co–O (Å) | longest S–O (Å) | longest Sn–O (Å) |
| --- | --- | --- | --- | --- | --- | --- | --- | --- | --- | --- |
| 0.00 | -0.002 | 0.00 | 14.050 | P1 | 1.186 | 0.00 | 2.45 | 2.100 | 1.680 | 2.177 |
| 5.33 | 0.406 | 0.84 | 14.113 | P1 | 1.186 | 0.00 | 2.45 | 2.106 | 1.679 | 2.182 |

At step 1 the atoms were still moving when the relaxation stopped, with a force of 116 meV/Å, so that row is no relaxed state. 

The crystal gave way or kept moving within the first step, so these steps don't measure its strength along this load.

### All the loads

In the pull across (0 0 1), the atoms were still moving when the last step stopped, with a force of 87 meV/Å. By then the volume had changed by +3.4% in that step, so the structure may have been changing into another. In the shear on (0 0 1) along [1 0 0], the atoms were still moving when the last step stopped, with a force of 116 meV/Å. These strengths are for a perfect crystal at 0 K, with its symmetry kept, and along these loads alone. The weakest direction may be another, and vibrations and flaws would lower them all. Their ranges come from the steps' size alone, and leave out the k-mesh and the functional's error.
